# A search for the first reaction for S6: K2Tl2Ag2Sn9Au3Cl27

Its self-consistent runs, the preliminary ones and those for corrections included. Energies and band edges depend on the program, functional, cutoff and k-points
| Program | Functional | Cutoff (eV) | Cell | Å³/atom | k-points | Energy (eV) | Pressure (GPa) | Largest force (eV/Å) |
| --- | --- | --- | --- | --- | --- | --- | --- | --- |
| VASP | r2scan+rvv10 (spin) | 500 | Ag1Au1 | 17.604 | 24 | −68.32530 |  | 0.0000 |
| VASP | r2scan+rvv10 | 600 | Ag1Au1 | 17.096 | 60 | −68.33997 | −0.061 | 0.0000 |
| VASP | r2scan+rvv10 (spin) | 500 | Ag1Au1 | 17.096 | 120 | −68.32110 |  | 0.0000 |
| VASP | r2scan+rvv10 | 500 | Ag1Au1 | 17.096 | 120 | −68.32110 |  | 0.0000 |
| VASP | r2scan+rvv10 | 600 | Ag1Au1 | 17.096 | 275 | −68.34628 | −0.111 | 0.0000 |
| VASP | r2scan+rvv10 (spin) | 500 | Ag1Au3 | 17.686 | 10 | −167.12751 |  | 0.0000 |
| VASP | r2scan+rvv10 | 600 | Ag1Au3 | 17.173 | 10 | −167.26592 | −0.050 | 0.0000 |
| VASP | r2scan+rvv10 (spin) | 500 | Ag1Au3 | 17.173 | 28 | −167.25252 |  | 0.0000 |
| VASP | r2scan+rvv10 | 500 | Ag1Au3 | 17.173 | 28 | −167.25252 |  | 0.0000 |
| VASP | r2scan+rvv10 | 600 | Ag1Au3 | 17.173 | 70 | −167.28476 | −0.105 | 0.0000 |
| VASP | r2scan+rvv10 (spin) | 500 | Sn4Cl8 | 27.847 | 8 | −157.57298 |  | 0.0579 |
| VASP | r2scan+rvv10 | 600 | Sn4Cl8 | 26.199 | 6 | −157.63218 | 0.082 | 0.0134 |
| VASP | r2scan+rvv10 | 600 | Sn4Cl8 | 26.199 | 20 | −157.66747 | 0.084 | 0.0335 |
| VASP | r2scan+rvv10 (spin) | 500 | Ag4Cl12Sn2 | 26.693 | 8 | −209.73834 |  | 0.0753 |
| VASP | r2scan+rvv10 | 600 | Ag4Cl12Sn2 | 24.931 | 5 | −209.98858 | 0.013 | 0.0105 |
| VASP | r2scan+rvv10 | 600 | Ag4Cl12Sn2 | 24.931 | 16 | −209.99025 | 0.076 | 0.0123 |
| VASP | r2scan+rvv10 (spin) | 500 | K4Sn2Cl12 | 28.608 | 6 | −182.03027 |  | 0.0169 |
| VASP | r2scan+rvv10 | 600 | K4Sn2Cl12 | 26.981 | 5 | −182.13282 | 0.062 | 0.0134 |
| VASP | r2scan+rvv10 | 600 | K4Sn2Cl12 | 26.981 | 18 | −182.13374 | 0.131 | 0.0120 |
| VASP | r2scan+rvv10 (spin) | 500 | Tl2Sn1Cl6 | 27.966 | 4 | −175.57515 |  | 0.0489 |
| VASP | r2scan+rvv10 | 600 | Tl2Sn1Cl6 | 26.741 | 3 | −175.62419 | 0.006 | 0.0016 |
| VASP | r2scan+rvv10 | 600 | Tl2Sn1Cl6 | 26.741 | 10 | −175.62311 | 0.056 | 0.0001 |
| VASP | r2scan+rvv10 (spin) | 500 | Ag1Au7 | 17.760 | 8 | −364.59059 |  | 0.0000 |
| VASP | r2scan+rvv10 | 600 | Ag1Au7 | 17.318 | 8 | −364.68703 | −0.033 | 0.0000 |
| VASP | r2scan+rvv10 (spin) | 500 | Ag1Au7 | 17.318 | 16 | −364.86104 |  | 0.0000 |
| VASP | r2scan+rvv10 | 500 | Ag1Au7 | 17.318 | 16 | −364.86104 |  | 0.0000 |
| VASP | r2scan+rvv10 | 600 | Ag1Au7 | 17.318 | 20 | −364.96500 | −0.861 | 0.0000 |
| VASP | r2scan+rvv10 (spin) | 500 | Sn2Pt6 | 16.204 | 13 | −358.23351 |  | 0.0227 |
| VASP | r2scan+rvv10 | 600 | Sn2Pt6 | 16.156 | 18 | −358.26380 | 0.032 | 0.0018 |
| VASP | r2scan+rvv10 (spin) | 500 | Sn2Pt6 | 16.156 | 38 | −358.23522 |  | 0.0011 |
| VASP | r2scan+rvv10 | 500 | Sn2Pt6 | 16.156 | 38 | −358.23523 |  | 0.0012 |
| VASP | r2scan+rvv10 | 600 | Sn2Pt6 | 16.156 | 64 | −358.28324 | 0.092 | 0.0010 |
| VASP | r2scan+rvv10 (spin) | 500 | Ag1Cl1 | 21.444 | 10 | −25.80402 |  | 0.0000 |
| VASP | r2scan+rvv10 | 600 | Ag1Cl1 | 20.829 | 8 | −25.82017 | 0.023 | 0.0000 |
| VASP | r2scan+rvv10 | 600 | Ag1Cl1 | 20.829 | 29 | −25.83056 | 0.046 | 0.0000 |
| VASP | r2scan+rvv10 (spin) | 500 | Sn4Cl16 | 35.209 | 6 | −212.02109 |  | 0.0291 |
| VASP | r2scan+rvv10 | 600 | Sn4Cl16 | 29.898 | 4 | −212.37553 | −0.000 | 0.0063 |
| VASP | r2scan+rvv10 | 600 | Sn4Cl16 | 29.723 | 5 | −212.38293 | 0.001 | 0.0054 |
| VASP | r2scan+rvv10 | 600 | Sn4Cl16 | 29.723 | 14 | −212.38514 | 0.074 | 0.0027 |
